# Charges and bonding: Ra2HoIn2I13, polymorph S2

Calculated with VASP (r²SCAN+rVV10, r²SCAN and HSE06).

The nominal charges in Ra2HoIn2I13 are Ra +2, Ho +3, In +3 and I -1.

Charges and bonding of Ra2HoIn2I13 in polymorph S2
Structure: S2 (P1), 36 atoms
4f electrons kept in the core: Ho
Method: Bader basins of the density in r²SCAN with rVV10, by critic2

Bader charges (e) and basin volumes (Å³), as each element's mean (± is the change with lighter settings and to HSE06, and at least 0.01)
Ra: +1.57 ± 0.01, nominal charge +2, volume 34.6, sites from +1.56 to +1.58
Ho: +1.82 ± 0.01, nominal charge +3, volume 17.0
In: +1.14 ± 0.01, nominal charge +3, volume 21.0
I: -0.56 ± 0.01, nominal charge -1, volume 54.2, sites from -0.71 to -0.44
Nominal charges are assumed with the formula, for every polymorph alike, and need not be this structure's oxidation states

Hirshfeld charges (e), as each element's mean
Ra +0.34, Ho +0.42, In +0.33, I -0.14

Least density on the line between neighbours (e/Å³), as a mean, with their mean distance and the ELF there
In–I: 0.39 at 2.75 Å, ELF 0.41
Ho–I: 0.27 at 3.01 Å, ELF 0.32
Ra–I: 0.09 at 3.74 Å, ELF 0.09
Ra–Ho: 0.04 at 4.46 Å, ELF 0.03

Range of the smooth density's electrostatic energy at the nuclei, among each element's sites (eV; not core levels: no exchange, correlation or one-centre terms)
Ra 0.24, Ho 0.03, In 0.06, I 0.96

Wall time and hardware
Rough PBE steps, only to start the orbitals (for the charges), in VASP at 600 eV, 36 atoms of S2 (P1), 4 k-points, 180 bands: 291 s on 16 CPU cores (AMD EPYC)
r²SCAN+rVV10, self-consistent (for the charges), in VASP at 600 eV, 36 atoms of S2 (P1), 4 k-points, 180 bands: 651 s on 16 CPU cores (AMD EPYC)
r²SCAN+rVV10, ELF of converged orbitals (for the charges), in VASP at 600 eV, 36 atoms of S2 (P1), 4 k-points, 180 bands: 16 s on 16 CPU cores (AMD EPYC)
Rough PBE steps, only to start the orbitals (for the charges' error bars), in VASP at 500 eV, 36 atoms of S2 (P1), 1 k-point, 180 bands: 81 s on 16 CPU cores (AMD EPYC)
r²SCAN, self-consistent (for the charges' error bars), in VASP at 500 eV, 36 atoms of S2 (P1), 1 k-point, 180 bands: 122 s on 16 CPU cores (AMD EPYC)
HSE06, self-consistent from converged r²SCAN orbitals (for the charges' error bars), in VASP at 500 eV, 36 atoms of S2 (P1), 1 k-point, 176 bands: 390 s on 16 CPU cores (AMD EPYC)
Bader basins in critic2, 36 atoms of S2 (P1), grid 160×160×240: 23.4 s with 16 CPU threads (AMD EPYC)
Hirshfeld charges in critic2, 36 atoms of S2 (P1), grid 160×160×240: 37.7 s with 16 CPU threads (AMD EPYC)
